# Powder patterns and thermal motion: NaZn6Cu6Ag5I24, polymorph S908

DFT here is VASP in r²SCAN+rVV10.

The nominal charges in NaZn6Cu6Ag5I24 are Na +1, Zn +2, Cu +1, Ag +1 and I -1.

Conventional cell of polymorph S908 at 300 K, from DFT's static cell and the learned potential's expansion by zero-point and thermal motion together
| Space group | a (Å) | b | c | α (°) | β | γ |
| --- | --- | --- | --- | --- | --- | --- |
| P1 | 8.860 | 11.581 | 14.869 | 92.1 | 90.9 | 112.4 |

Its highest X-ray peaks from 2θ = 3.1° to 70°, simulated for a wavelength of 1.5406 Å and lines 0.12° wide, each given by the reflection that adds the most at its top, and how far the learned potential's own cell would shift that
| h k l | d (Å) | 2θ (°) | Peak's height (highest = 100) | Shift in 2θ (°) |
| --- | --- | --- | --- | --- |
| 0 3 0 | 3.565 | 24.95 | 100 | 0.03 |
| 2 0 2 | 3.538 | 25.15 | 56 | 0.15 |
| 0 4 −4 | 2.218 | 40.64 | 36 | 0.15 |
| −2 1 6 | 2.175 | 41.48 | 20 | 0.06 |
| −2 5 2 | 2.168 | 41.62 | 21 | 0.05 |
| 2 3 2 | 2.160 | 41.78 | 20 | 0.09 |

Mean square displacements in S908 at 300 K, in the learned potential (Å²)
| Na | Cu | Zn | Ag | I |
| --- | --- | --- | --- | --- |
| 0.0606 | 0.0379 | 0.0246 | 0.0393 | 0.0258 |

Limits and warnings
Texture, absorption, anomalous scattering and diffuse scattering are left out.
In S908 52% of the rms force at 600 K isn't harmonic, so its values at that temperature and above are rough.
For Cu in S908 54% of the rms force isn't harmonic at 300 K, so that element's motion is rough from there.
No separate long-range electric term is added to the phonons, so the splitting of longitudinal from transverse optical modes is missing at Γ and rough near it.
